# More states and competing phases in DFT: DyZnBi2Cl11

DFT here is VASP in r²SCAN+rVV10.

BiCl, as DFT relaxed it:
C2/m; a 12.490, b 4.207, c 19.568, α 90.0, β 106.0, γ 90.0
Bi 4i 0.164 0.000 0.997
Bi 4i 0.165 0.000 0.502
Bi 4i 0.704 0.500 0.158
Bi 4i 0.073 0.000 0.341
Cl 4i 0.144 0.000 0.816
Cl 4i 0.941 0.500 0.363
Cl 4i 0.949 0.500 0.874
Cl 4i 0.704 0.000 0.316
Bi has 4 or 5 Cl at 2.78–3.93 Å.

The relaxation of BiCl on the coarser k-mesh, printed by the script:
step   energy/eV  volume/Å³  force/(eV/Å)  pressure/GPa  cycles
   1   -520.9641    539.128        0.1824        -0.583       8
   2  -521.02705    528.399        0.1826        -0.393       9
   3  -521.10336    518.149        0.1332        -0.269       9
   4  -521.16324    507.845        0.0996        -0.131       9
   5  -521.20287    498.539        0.0485         0.008       9
   6   -521.2128    492.621        0.0144         0.087       9
   7  -521.21289    494.235        0.0092         0.028      10

VASP's OSZICAR for BiCl, on the final 6×4×2 k-mesh:
       N       E                     dE             d eps       ncg     rms          rms(c)
DAV:   1    -0.521246082861E+03   -0.52125E+03   -0.27408E+00  7260   0.137E+01    0.198E+00
DAV:   2    -0.521238701619E+03    0.73812E-02   -0.22151E-01  9932   0.291E+00    0.135E+00
DAV:   3    -0.521239536848E+03   -0.83523E-03   -0.68996E-02  9500   0.122E+00    0.385E-01
DAV:   4    -0.521238829525E+03    0.70732E-03   -0.13951E-02  8860   0.564E-01    0.209E-01
DAV:   5    -0.521238818211E+03    0.11314E-04   -0.18782E-03  9412   0.171E-01    0.724E-02
DAV:   6    -0.521238844555E+03   -0.26344E-04   -0.10661E-04  8036   0.806E-02    0.504E-02
DAV:   7    -0.521238853949E+03   -0.93938E-05   -0.26331E-05  5828   0.284E-02    0.192E-02
DAV:   8    -0.521238852928E+03    0.10209E-05   -0.63074E-06  3716   0.187E-02
   1 F= -.52123885E+03 E0= -.52123885E+03  d E =-.542044E-15
